# A search for the first decomposition for F1-1: NaTi3Al3Br4Cl18

Its self-consistent runs, the preliminary ones and those for corrections included. Energies and band edges depend on the cutoff and k-points, and different programs and functionals share no zero
| Program | Functional | Cutoff (eV) | Cell | Å³/atom | k-points | Energy (eV) | Pressure (GPa) | Largest force (eV/Å) |
| --- | --- | --- | --- | --- | --- | --- | --- | --- |
| VASP | r2scan+rvv10 (spin) | 500 | Al2Cl6 | 23.425 | 10 | −62.46462 |  | 0.0332 |
| VASP | r2scan+rvv10 | 600 | Al2Cl6 | 21.958 | 10 | −62.51105 | 0.024 | 0.0033 |
| VASP | r2scan+rvv10 | 600 | Al2Cl6 | 21.958 | 39 | −62.51158 | 0.114 | 0.0037 |
| VASP | r2scan+rvv10 (spin) | 500 | Ti8Br32 | 38.163 | 2 | −590.49854 |  | 0.1229 |
| VASP | r2scan+rvv10 | 600 | Ti8Br32 | 34.184 | 2 | −590.97671 | −0.006 | 0.0015 |
| VASP | r2scan+rvv10 | 600 | Ti8Br32 | 34.184 | 4 | −590.97827 | 0.026 | 0.0019 |
| VASP | r2scan+rvv10 (spin) | 500 | Ti2Cl8 | 28.034 | 9 | −94.36588 |  | 0.0853 |
| VASP | r2scan+rvv10 | 600 | Ti2Cl8 | 24.652 | 7 | −94.53747 | −0.017 | 0.0040 |
| VASP | r2scan+rvv10 | 600 | Ti2Cl8 | 24.459 | 8 | −94.53866 | 0.023 | 0.0045 |
| VASP | r2scan+rvv10 | 600 | Ti2Cl8 | 24.459 | 32 | −94.53924 | 0.150 | 0.0034 |
| VASP | r2scan+rvv10 (spin) | 500 | Ti2Br2Cl6 | 33.836 | 10 | −107.60960 |  | 0.0564 |
| VASP | r2scan+rvv10 | 600 | Ti2Br2Cl6 | 30.401 | 6 | −107.71948 | −0.014 | 0.0067 |
| VASP | r2scan+rvv10 | 600 | Ti2Br2Cl6 | 30.401 | 25 | −107.71940 | 0.058 | 0.0062 |
| VASP | r2scan+rvv10 (spin) | 500 | Ti4Cl16 | 32.491 | 6 | −188.58104 |  | 0.0439 |
| VASP | r2scan+rvv10 | 600 | Ti4Cl16 | 28.612 | 4 | −188.85053 | −0.004 | 0.0057 |
| VASP | r2scan+rvv10 | 600 | Ti4Cl16 | 28.612 | 15 | −188.84979 | 0.092 | 0.0081 |
| VASP | r2scan+rvv10 (spin) | 500 | Ti2Cl6 | 24.009 | 5 | −79.74998 |  | 0.0315 |
| VASP | r2scan+rvv10 (spin) | 600 | Ti2Cl6 | 23.452 | 10 | −79.99940 | 0.004 | 0.0010 |
| VASP | r2scan+rvv10 (spin) | 600 | Ti2Cl6 | 23.397 | 6 | −79.99943 | 0.007 | 0.0029 |
| VASP | r2scan+rvv10 (spin) | 600 | Ti2Cl6 | 23.397 | 24 | −79.99966 | 0.137 | 0.0004 |
| VASP | r2scan+rvv10 | 500 | Ti2Cl6 | 23.397 | 14 | −79.25396 |  | 0.0421 |
| VASP | r2scan+rvv10 (spin) | 500 | Ti2Cl6 | 23.397 | 14 | −79.95968 |  | 0.0025 |
| VASP | r2scan+rvv10 (spin) | 500 | Ti2Cl6 | 23.397 | 14 | −79.91713 |  | 0.0170 |
| VASP | r2scan+rvv10 (spin) | 500 | Ti4Cl12 | 23.397 | 8 | −159.91697 |  | 0.0022 |
| VASP | r2scan+rvv10 (spin) | 500 | Ti4Cl12 | 23.397 | 8 | −158.86585 |  | 0.0335 |
| VASP | r2scan+rvv10 (spin) | 500 | Ti4Cl12 | 23.397 | 20 | −159.88568 |  | 0.2216 |
| VASP | r2scan+rvv10 (spin) | 500 | Ti4Cl12 | 23.397 | 20 | −159.44619 |  | 0.8283 |
| VASP | r2scan+rvv10 (spin) | 500 | Ti4Cl12 | 23.397 | 20 | −159.88619 |  | 0.2303 |
| VASP | r2scan+rvv10 (spin) | 600 | Ti4Cl12 | 23.559 | 13 | −160.04505 | 0.027 | 0.0106 |
| VASP | r2scan+rvv10 (spin) | 600 | Ti2Cl6 | 23.397 | 19 | −79.99965 | 0.137 | 0.0005 |
| VASP | r2scan+rvv10 (spin) | 500 | Ti2Cl6 | 24.009 | 15 | −79.86228 |  | 0.0725 |
| VASP | r2scan+rvv10 (spin) | 500 | Ti2Cl6 | 24.009 | 15 | −79.55359 |  | 0.0179 |
| VASP | r2scan+rvv10 (spin) | 500 | Ti4Cl12 | 24.009 | 9 | −159.72338 |  | 0.0743 |
| VASP | r2scan+rvv10 (spin) | 500 | Ti2Cl6 | 24.009 | 18 | −79.74435 |  | 0.0393 |
| VASP | r2scan+rvv10 (spin) | 600 | Ti4Cl12 | 23.386 | 4 | −159.99598 | −0.046 | 0.0132 |
| VASP | r2scan+rvv10 (spin) | 600 | Ti4Cl12 | 23.444 | 4 | −159.99699 | −0.011 | 0.0033 |
| VASP | r2scan+rvv10 (spin) | 500 | Ti2Cl6 | 24.315 | 10 | −79.62791 |  | 1.0596 |
| VASP | r2scan+rvv10 (spin) | 600 | Ti2Cl6 | 22.552 | 10 | −79.88593 | −0.016 | 0.0131 |
| VASP | r2scan+rvv10 (spin) | 600 | Ti2Cl6 | 22.898 | 17 | −79.91319 | −0.003 | 0.0100 |
| VASP | r2scan+rvv10 | 500 | Ti2Cl6 | 22.898 | 32 | −79.41716 |  | 0.9065 |
| VASP | r2scan+rvv10 (spin) | 500 | Ti2Cl6 | 22.898 | 32 | −79.87298 |  | 0.0143 |
| VASP | r2scan+rvv10 (spin) | 500 | Ti2Cl6 | 22.898 | 32 | −79.91051 |  | 0.2930 |
| VASP | r2scan+rvv10 (spin) | 500 | Ti4Cl12 | 22.898 | 20 | −159.84239 |  | 0.2860 |
| VASP | r2scan+rvv10 (spin) | 500 | Ti4Cl12 | 22.898 | 16 | −159.68377 |  | 0.1611 |
| VASP | r2scan+rvv10 (spin) | 500 | Ti2Cl6 | 22.898 | 32 | −79.87295 |  | 0.0111 |
| VASP | r2scan+rvv10 (spin) | 500 | Ti4Cl12 | 22.898 | 16 | −159.83953 |  | 0.2857 |
| VASP | r2scan+rvv10 (spin) | 500 | Ti4Cl12 | 22.898 | 26 | −159.82184 |  | 0.2748 |
| VASP | r2scan+rvv10 (spin) | 500 | Ti2Cl6 | 22.898 | 34 | −79.87305 |  | 0.0131 |
| VASP | r2scan+rvv10 (spin) | 600 | Ti2Cl6 | 23.677 | 10 | −80.00507 | −0.000 | 0.0152 |
| VASP | r2scan+rvv10 (spin) | 600 | Ti4Cl12 | 23.667 | 10 | −160.02940 | −0.033 | 0.0253 |
| VASP | r2scan+rvv10 (spin) | 500 | Ti2Cl6 | 24.315 | 24 | −79.62737 |  | 1.0562 |
| VASP | r2scan+rvv10 (spin) | 500 | Ti2Cl6 | 24.315 | 24 | −79.72121 |  | 0.9173 |
| VASP | r2scan+rvv10 (spin) | 500 | Ti4Cl12 | 24.315 | 16 | −159.25547 |  | 1.0573 |
| VASP | r2scan+rvv10 (spin) | 500 | Ti2Cl6 | 24.315 | 30 | −79.62730 |  | 1.0567 |
| VASP | r2scan+rvv10 (spin) | 500 | Br4Cl2Ti2 | 30.290 | 8 | −106.27630 |  | 0.0542 |
| VASP | r2scan+rvv10 | 600 | Br4Cl2Ti2 | 26.782 | 8 | −106.41256 | 0.006 | 0.0094 |
| VASP | r2scan+rvv10 | 600 | Br4Cl2Ti2 | 26.782 | 32 | −106.39647 | 0.086 | 0.1637 |
| VASP | r2scan+rvv10 (spin) | 500 | Br4Cl2Ti2 | 26.782 | 14 | −106.41111 |  | 0.4393 |
| VASP | r2scan+rvv10 | 500 | Br4Cl2Ti2 | 26.782 | 14 | −106.36380 |  | 0.1754 |
| VASP | r2scan+rvv10 (spin) | 500 | Br8Cl4Ti4 | 26.782 | 10 | −212.82365 |  | 0.4483 |
| VASP | r2scan+rvv10 (spin) | 500 | Br8Cl4Ti4 | 26.782 | 8 | −212.73248 |  | 0.0926 |
| VASP | r2scan+rvv10 | 500 | Br4Cl2Ti2 | 26.782 | 15 | −106.35936 |  | 0.2354 |
| VASP | r2scan+rvv10 (spin) | 600 | Br4Cl2Ti2 | 27.067 | 12 | −106.48250 | −0.004 | 0.0139 |
| VASP | r2scan+rvv10 (spin) | 600 | Br4Cl2Ti2 | 27.067 | 24 | −106.48318 | 0.047 | 0.0140 |
| VASP | r2scan+rvv10 (spin) | 500 | Br4Cl2Ti2 | 27.067 | 18 | −106.28159 |  | 0.6101 |
| VASP | r2scan+rvv10 (spin) | 500 | Br4Cl2Ti2 | 27.067 | 18 | −106.45065 |  | 0.0181 |
| VASP | r2scan+rvv10 (spin) | 500 | Br8Cl4Ti4 | 27.067 | 12 | −212.50761 |  | 0.5104 |
| VASP | r2scan+rvv10 (spin) | 500 | Br8Cl4Ti4 | 27.067 | 12 | −212.62278 |  | 0.6613 |
| VASP | r2scan+rvv10 (spin) | 500 | Br4Cl2Ti2 | 27.067 | 19 | −106.26117 |  | 0.6066 |
